# Searches of neighbouring compositions: LiSn2Pd2Cl9

DFT here is VASP in r²SCAN+rVV10. “The potential” is a learned interatomic potential.

Li2SnCl6, as DFT relaxed it:
R-3; a 6.284, b 6.284, c 17.533, α 90.0, β 90.0, γ 120.0
Li 6c 0.000 0.000 0.168
Sn 3b 0.333 0.667 0.167
Cl 18f 0.336 0.347 0.246
Li has 6 Cl at 2.55 Å; Sn has 6 Cl at 2.45 Å.

The relaxation of Li2SnCl6 on the coarser k-mesh, printed by the script:
step  energy/eV  volume/Å³  force/(eV/Å)  pressure/GPa  cycles
   1   -81.5861    197.353        0.2738         1.305      10
   2  -81.58871    201.324        0.2637         0.911      10
   3  -81.60621    199.864        0.0127         0.134      11

VASP's OSZICAR for Li2SnCl6, on the final 5×5×4 k-mesh:
       N       E                     dE             d eps       ncg     rms          rms(c)
DAV:   1    -0.816009692505E+02   -0.81601E+02   -0.15257E+00  5752   0.121E+01    0.251E+00
DAV:   2    -0.816025298426E+02   -0.15606E-02   -0.10414E-01  6128   0.349E+00    0.161E+00
DAV:   3    -0.816064844651E+02   -0.39546E-02   -0.29479E-02  7024   0.230E+00    0.466E-01
DAV:   4    -0.816065956657E+02   -0.11120E-03   -0.42932E-03  6520   0.793E-01    0.239E-01
DAV:   5    -0.816064563629E+02    0.13930E-03   -0.40711E-04  5600   0.135E-01    0.785E-02
DAV:   6    -0.816064557862E+02    0.57675E-06   -0.19409E-04  7104   0.970E-02    0.325E-02
DAV:   7    -0.816064446579E+02    0.11128E-04   -0.78598E-06  5344   0.320E-02    0.126E-02
DAV:   8    -0.816064415303E+02    0.31276E-05   -0.20121E-06  3176   0.187E-02    0.563E-03
DAV:   9    -0.816064400595E+02    0.14708E-05   -0.19335E-06  3080   0.217E-02
   1 F= -.81606440E+02 E0= -.81606440E+02  d E =-.900664E-45

LiSnCl3, as DFT relaxed it:
Pc; a 6.499, b 7.306, c 11.558, α 90.0, β 124.2, γ 90.0
Li 2a 0.757 0.744 0.751
Li 2a 0.245 0.756 0.252
Sn 2a 0.472 0.648 0.961
Sn 2a 0.952 0.148 0.962
Cl 2a 0.490 0.060 0.312
Cl 2a 0.056 0.428 0.219
Cl 2a 0.882 0.928 0.219
Cl 2a 0.633 0.561 0.312
Cl 2a 0.117 0.777 0.006
Cl 2a 0.395 0.722 0.507
Li has 6 Cl at 2.46–2.63 Å; Sn has 5 Cl at 2.63–2.91 Å.

The relaxation of LiSnCl3 on the coarser k-mesh, printed by the script:
step   energy/eV  volume/Å³  force/(eV/Å)  pressure/GPa  cycles
   1  -213.68904    451.777          0.16         0.831      11
   2  -213.69271     460.87        0.1619         0.388       9
   3  -213.71601    457.079        0.0347         0.098      12
   4  -213.72072    455.059         0.031         0.109      12
   5  -213.72382     453.53        0.0316          0.12      11
   6  -213.72432    452.105        0.0383         0.163      13
   7   -213.7263    453.787        0.0162         0.074      10

VASP's OSZICAR for LiSnCl3, on the final 4×3×3 k-mesh:
       N       E                     dE             d eps       ncg     rms          rms(c)
DAV:   1    -0.213660354038E+03   -0.21366E+03   -0.38479E+00  4696   0.155E+01    0.336E+00
DAV:   2    -0.213698872686E+03   -0.38519E-01   -0.35326E-01  5304   0.569E+00    0.215E+00
DAV:   3    -0.213727433101E+03   -0.28560E-01   -0.14079E-01  5488   0.235E+00    0.324E-01
DAV:   4    -0.213726663897E+03    0.76920E-03   -0.12102E-02  5360   0.100E+00    0.191E-01
DAV:   5    -0.213726048802E+03    0.61510E-03   -0.35841E-03  5736   0.372E-01    0.842E-02
DAV:   6    -0.213725999314E+03    0.49488E-04   -0.23241E-04  4976   0.130E-01    0.547E-02
DAV:   7    -0.213725808375E+03    0.19094E-03   -0.82014E-05  3344   0.709E-02    0.179E-02
DAV:   8    -0.213725731881E+03    0.76494E-04   -0.16535E-05  2936   0.658E-02    0.521E-03
DAV:   9    -0.213725727895E+03    0.39865E-05   -0.14942E-05  2816   0.361E-02
   1 F= -.21372573E+03 E0= -.21372573E+03  d E =-.577648E-37

LiSnCl5, as DFT relaxed it:
P21/c; a 8.823, b 7.195, c 12.138, α 90.0, β 118.9, γ 90.0
Li 4e 0.104 0.366 0.651
Sn 4e 0.292 0.142 0.949
Cl 4e 0.592 0.380 0.637
Cl 4e 0.798 0.107 0.958
Cl 4e 0.016 0.387 0.258
Cl 4e 0.388 0.136 0.351
Cl 4e 0.203 0.369 0.049
Li has 6 Cl at 2.49–2.59 Å; Sn has 6 Cl at 2.38–2.59 Å.

The relaxation of LiSnCl5 on the coarser k-mesh, printed by the script:
step   energy/eV  volume/Å³  force/(eV/Å)  pressure/GPa  cycles
   1  -269.29073    663.121        0.2996         1.438      10
   2   -269.3016     676.47        0.2941         1.091      11
   3  -269.36782    674.591        0.0097         0.084      11

VASP's OSZICAR for LiSnCl5, on the final 3×3×2 k-mesh:
       N       E                     dE             d eps       ncg     rms          rms(c)
DAV:   1    -0.269363844214E+03   -0.26936E+03   -0.49815E+00  3728   0.155E+01    0.446E+00
DAV:   2    -0.269375634180E+03   -0.11790E-01   -0.40515E-01  4104   0.695E+00    0.286E+00
DAV:   3    -0.269389919080E+03   -0.14285E-01   -0.97469E-02  4296   0.301E+00    0.529E-01
DAV:   4    -0.269389153718E+03    0.76536E-03   -0.14334E-02  4152   0.133E+00    0.415E-01
DAV:   5    -0.269388989877E+03    0.16384E-03   -0.15843E-03  4352   0.279E-01    0.265E-01
DAV:   6    -0.269388895939E+03    0.93938E-04   -0.38966E-04  4032   0.152E-01    0.598E-02
DAV:   7    -0.269388819601E+03    0.76338E-04   -0.12895E-04  3224   0.560E-02    0.311E-02
DAV:   8    -0.269388827528E+03   -0.79270E-05   -0.30886E-06  1984   0.368E-02
   1 F= -.26938883E+03 E0= -.26938883E+03  d E =-.777459E-15

SnPdCl6, as DFT relaxed it:
P1; a 7.276, b 7.389, c 16.753, α 96.3, β 96.0, γ 90.0
Sn 0.258 0.978 0.838
Sn 0.336 0.557 0.162
Sn 0.836 0.056 0.162
Sn 0.758 0.472 0.838
Pd 0.922 0.890 0.501
Pd 0.922 0.391 0.501
Pd 0.422 0.890 0.500
Pd 0.422 0.391 0.500
Cl 0.154 0.758 0.430
Cl 0.190 0.294 0.571
Cl 0.689 0.023 0.571
Cl 0.656 0.488 0.430
Cl 0.277 0.746 0.919
Cl 0.568 0.533 0.079
Cl 0.777 0.245 0.922
Cl 0.562 0.034 0.080
Cl 0.069 0.036 0.080
Cl 0.063 0.538 0.079
Cl 0.277 0.247 0.921
Cl 0.777 0.745 0.919
Cl 0.942 0.661 0.584
Cl 0.402 0.120 0.417
Cl 0.902 0.120 0.418
Cl 0.442 0.661 0.583
Cl 0.485 0.449 0.754
Cl 0.853 0.330 0.243
Cl 0.993 0.450 0.756
Cl 0.857 0.822 0.243
Cl 0.361 0.827 0.245
Cl 0.492 0.959 0.755
Cl 0.351 0.329 0.245
Cl 0.984 0.960 0.755
Sn has 4 Cl at 2.30 Å; Pd has 4 Cl at 2.30–2.32 Å.

The relaxation of SnPdCl6 on the coarser k-mesh, printed by the script:
step   energy/eV  volume/Å³  force/(eV/Å)  pressure/GPa  cycles
   1  -350.30395    882.636        0.3111         1.103      14
   2  -350.30721    900.405        0.3068           0.9      11
   3  -350.36185    894.456         0.019         0.053      14
   4  -350.36181    890.311        0.0143         0.092      21

VASP's OSZICAR for SnPdCl6, on the final 3×3×2 k-mesh:
       N       E                     dE             d eps       ncg     rms          rms(c)
DAV:   1    -0.350431073001E+03   -0.35043E+03   -0.55593E+00  6624   0.157E+01    0.371E+00
DAV:   2    -0.350459516056E+03   -0.28443E-01   -0.15082E+00  7240   0.697E+00    0.333E+00
DAV:   3    -0.350439773337E+03    0.19743E-01   -0.15673E-01  7376   0.247E+00    0.253E+00
DAV:   4    -0.350415623175E+03    0.24150E-01   -0.53687E-02  7264   0.201E+00    0.638E-01
DAV:   5    -0.350421084653E+03   -0.54615E-02   -0.99903E-02  7128   0.116E+00    0.564E-01
DAV:   6    -0.350421643153E+03   -0.55850E-03   -0.11036E-02  7368   0.579E-01    0.588E-01
DAV:   7    -0.350421628901E+03    0.14252E-04   -0.79620E-04  7024   0.176E-01    0.602E-01
DAV:   8    -0.350421965020E+03   -0.33612E-03   -0.31277E-04  5728   0.133E-01    0.660E-01
DAV:   9    -0.350420545614E+03    0.14194E-02   -0.68586E-04  6256   0.227E-01    0.468E-01
DAV:  10    -0.350445578384E+03   -0.25033E-01   -0.13853E-01  6864   0.163E+00    0.342E+00
DAV:  11    -0.350424132997E+03    0.21445E-01   -0.45612E-02  6784   0.151E+00    0.177E+00
DAV:  12    -0.350425117566E+03   -0.98457E-03   -0.59611E-03  6928   0.324E-01    0.184E+00
DAV:  13    -0.350421345637E+03    0.37719E-02   -0.22495E-03  6720   0.300E-01    0.134E+00
DAV:  14    -0.350415808108E+03    0.55375E-02   -0.15201E-02  7048   0.702E-01    0.202E-01
DAV:  15    -0.350416772529E+03   -0.96442E-03   -0.91490E-03  6632   0.390E-01    0.149E-01
DAV:  16    -0.350416756306E+03    0.16222E-04   -0.75117E-04  6368   0.170E-01    0.164E-01
DAV:  17    -0.350416761201E+03   -0.48943E-05   -0.19420E-04  6248   0.996E-02    0.135E-01
DAV:  18    -0.350416748022E+03    0.13179E-04   -0.71291E-06  2640   0.322E-02    0.110E-01
DAV:  19    -0.350416793512E+03   -0.45491E-04   -0.64219E-04  6144   0.102E-01    0.306E-01
DAV:  20    -0.350416702546E+03    0.90966E-04   -0.24425E-04  6144   0.113E-01    0.160E-01
DAV:  21    -0.350416730313E+03   -0.27767E-04   -0.32583E-04  6224   0.646E-02    0.838E-02
DAV:  22    -0.350416734480E+03   -0.41677E-05   -0.84650E-06  2760   0.406E-02
   1 F= -.35041673E+03 E0= -.35041673E+03  d E =-.164048E-75

Sn2PdCl6, as DFT relaxed it:
P21/c; a 8.812, b 6.061, c 8.431, α 90.0, β 90.9, γ 90.0
Sn 4e 0.721 0.036 0.415
Pd 2a 0.000 0.500 0.500
Cl 4e 0.561 0.377 0.169
Cl 4e 0.951 0.310 0.151
Cl 4e 0.753 0.622 0.538
Sn has 4 Cl at 2.63–2.96 Å; Pd has 4 Cl at 2.31–2.33 Å.

The relaxation of Sn2PdCl6 on the coarser k-mesh, printed by the script:
step   energy/eV  volume/Å³  force/(eV/Å)  pressure/GPa  cycles
   1  -226.84012      469.3         0.101        -0.454      12
   2  -226.87219    459.961        0.0969        -0.131      12
   3   -226.9019    452.876        0.0258        -0.004      14
   4  -226.90385    450.268        0.0083           0.1      15

VASP's OSZICAR for Sn2PdCl6, on the final 4×3×3 k-mesh:
       N       E                     dE             d eps       ncg     rms          rms(c)
DAV:   1    -0.227173488463E+03   -0.22717E+03   -0.51085E+00  6296   0.239E+01    0.498E+00
DAV:   2    -0.226867027961E+03    0.30646E+00   -0.11959E+00  6600   0.158E+01    0.350E+00
DAV:   3    -0.226891384731E+03   -0.24357E-01   -0.22293E-01  6720   0.331E+00    0.134E+00
DAV:   4    -0.226900090587E+03   -0.87059E-02   -0.41789E-02  6688   0.202E+00    0.682E-01
DAV:   5    -0.226902844860E+03   -0.27543E-02   -0.12031E-02  6712   0.976E-01    0.190E-01
DAV:   6    -0.226902810079E+03    0.34780E-04   -0.16497E-03  6720   0.393E-01    0.551E-02
DAV:   7    -0.226902653715E+03    0.15636E-03   -0.53641E-04  6352   0.193E-01    0.221E-02
DAV:   8    -0.226902639556E+03    0.14159E-04   -0.50029E-05  4224   0.953E-02    0.122E-02
DAV:   9    -0.226902563696E+03    0.75859E-04   -0.29490E-05  3560   0.467E-02    0.449E-03
DAV:  10    -0.226902555363E+03    0.83338E-05   -0.36549E-06  2400   0.431E-02    0.214E-03
DAV:  11    -0.226902553287E+03    0.20759E-05   -0.25754E-06  2400   0.326E-02
   1 F= -.22690255E+03 E0= -.22690255E+03  d E =-.171996E-25

SnCl2, as DFT relaxed it:
Pnma; a 7.828, b 4.328, c 9.290, α 90.0, β 90.0, γ 90.0
Sn 4c 0.769 0.750 0.572
Cl 4c 0.523 0.250 0.847
Cl 4c 0.143 0.250 0.077
Sn has 5 Cl at 2.64–3.03 Å.

The relaxation of SnCl2 on the coarser k-mesh, printed by the script:
step   energy/eV  volume/Å³  force/(eV/Å)  pressure/GPa  cycles
   1  -157.59972    334.158        0.0496        -0.642      10
   2  -157.63161    327.505        0.0586         -0.38      12
   3  -157.66107    318.119         0.046        -0.019      12
   4  -157.66439     312.38        0.0152         0.187      13
   5  -157.66546    313.915        0.0017         0.148      10
   6  -157.66317    317.679        0.0127        -0.046      13
   7  -157.66496    315.976        0.0031        -0.051      11
   8  -157.66552    314.767        0.0027         0.028      12

VASP's OSZICAR for SnCl2, on the final 5×3×3 k-mesh:
       N       E                     dE             d eps       ncg     rms          rms(c)
DAV:   1    -0.157627992063E+03   -0.15763E+03   -0.39332E+00  2872   0.160E+01    0.265E+00
DAV:   2    -0.157642651863E+03   -0.14660E-01   -0.29466E-01  3192   0.920E+00    0.182E+00
DAV:   3    -0.157666068000E+03   -0.23416E-01   -0.90218E-02  3464   0.196E+00    0.419E-01
DAV:   4    -0.157667691673E+03   -0.16237E-02   -0.10426E-02  3272   0.964E-01    0.184E-01
DAV:   5    -0.157668274754E+03   -0.58308E-03   -0.21775E-03  3336   0.341E-01    0.900E-02
DAV:   6    -0.157668077421E+03    0.19733E-03   -0.89836E-04  3152   0.187E-01    0.383E-02
DAV:   7    -0.157668038303E+03    0.39118E-04   -0.11528E-04  2200   0.743E-02    0.124E-02
DAV:   8    -0.157667966804E+03    0.71499E-04   -0.17718E-05  2096   0.687E-02    0.443E-03
DAV:   9    -0.157667955522E+03    0.11282E-04   -0.28931E-06  1344   0.324E-02    0.152E-03
DAV:  10    -0.157667959884E+03   -0.43627E-05   -0.22363E-06  1344   0.412E-02    0.144E-03
DAV:  11    -0.157667953047E+03    0.68371E-05   -0.17617E-06  1344   0.244E-02    0.787E-04
DAV:  12    -0.157667953530E+03   -0.48244E-06   -0.14919E-06  1344   0.318E-02
   1 F= -.15766795E+03 E0= -.15766795E+03  d E =-.102777E-18

The lowest states of the two searches for SnPdCl4, in the potential:
group  atoms  Å³/atom  meV/atom
P-1       12    26.28       0.0
P1        48    28.90       7.4
P21/c     24    25.20       8.1
P21/c     24    25.21       8.1
P1        24    29.93       8.5
C2/c      36    24.02       9.8
C2/c      12    25.28       9.8
P-1       24    23.93      10.6
P21/c     24    25.15      13.0
P-1       24    25.97      15.3
P21       24    25.23      15.6
P21/c     24    25.75      15.6

The lowest of them:
P-1; a 6.128, b 7.157, c 8.292, α 110.6, β 93.1, γ 109.3
Sn 2i 0.992 0.959 0.239
Pd 2i 0.770 0.683 0.529
Cl 2i 0.091 0.788 0.971
Cl 2i 0.478 0.665 0.692
Cl 2i 0.412 0.207 0.815
Cl 2i 0.926 0.283 0.627
Sn has 3 Cl at 2.30–2.52 Å; Pd has 3 Cl at 2.29–2.42 Å; Sn–Pd contacts of 2.48 Å.

The lowest states of the two searches for Sn2PdCl6, in the potential:
group  atoms  Å³/atom  meV/atom
P1        18    26.52       0.0
P1         9    26.54       1.3
P21/c     18    24.81       1.7
P21/c     18    24.81       1.7
P1        27    26.53       4.1
Pc        18    24.77       6.1
Pc        18    24.76       6.1
P21/c     18    25.20       6.9
P21/c     18    25.20       6.9
P21/c     18    25.29       7.9
P-1        9    25.36      10.0
P-1       18    26.27      10.3

The lowest of them:
P1; a 6.791, b 8.949, c 9.512, α 62.0, β 75.0, γ 70.5
Sn 0.586 0.086 0.276
Sn 0.477 0.388 0.733
Sn 0.724 0.520 0.331
Sn 0.337 0.945 0.680
Pd 0.679 0.233 0.559
Pd 0.386 0.858 0.455
Cl 0.399 0.374 0.228
Cl 0.631 0.957 0.771
Cl 0.796 0.091 0.041
Cl 0.126 0.229 0.633
Cl 0.277 0.242 0.966
Cl 0.876 0.083 0.390
Cl 0.425 0.772 0.243
Cl 0.656 0.535 0.786
Cl 0.865 0.520 0.084
Cl 0.187 0.643 0.631
Cl 0.182 0.789 0.930
Cl 0.922 0.669 0.362
Sn has 3 Cl at 2.29–2.47 Å; Pd has 2 Cl at 2.41–2.42 Å; Sn–Pd contacts of 2.50–2.51 Å.

The lowest states of the two searches for SnPd2Cl6, in the potential:
group  atoms  Å³/atom  meV/atom
P21       18    23.97       0.0
P-1       18    24.52       2.0
P1        18    24.20       2.5
P21       18    23.57       4.2
P21       18    23.56       4.3
P1        18    24.17       4.3
P1        18    24.18       4.3
P-1       18    24.18       4.3
P-1       18    23.57       4.4
P-1       18    23.56       4.4
P-1       18    24.17       4.4
P-1       18    24.17       4.5

The lowest of them:
P1; a 3.995, b 5.463, c 19.793, α 87.1, β 90.0, γ 90.0
Sn 0.776 0.315 0.309
Sn 0.278 0.352 0.524
Pd 0.025 0.914 0.993
Pd 0.518 0.072 0.145
Pd 0.019 0.595 0.688
Pd 0.526 0.752 0.841
Cl 0.308 0.394 0.202
Cl 0.250 0.231 0.050
Cl 0.775 0.915 0.243
Cl 0.746 0.757 0.087
Cl 0.277 0.752 0.591
Cl 0.293 0.083 0.379
Cl 0.810 0.273 0.631
Cl 0.794 0.584 0.455
Cl 0.303 0.069 0.898
Cl 0.248 0.909 0.746
Cl 0.803 0.597 0.935
Cl 0.752 0.435 0.783
Sn has 5 Cl at 2.61–3.01 Å; Pd has 4 Cl at 2.29–2.32 Å.

The lowest states of the two searches for SnPdCl6, in the potential:
group  atoms  Å³/atom  meV/atom
P1        32    27.58       0.0
P1        32    27.52       0.8
P1        32    28.22       0.9
Aem2      16    28.75       1.2
C2        16    28.69       1.3
P1        32    28.82       1.3
Pc        32    28.82       1.3
Pca21     32    28.76       1.3
P21       32    28.77       1.3
P-1       16    28.99       2.5
P1        32    29.05       2.5
P1        16    28.74       2.6

The lowest of them:
P1; a 7.239, b 7.359, c 16.760, α 96.3, β 96.0, γ 90.0
Sn 0.258 0.979 0.837
Sn 0.336 0.558 0.162
Sn 0.836 0.057 0.162
Sn 0.759 0.471 0.837
Pd 0.921 0.890 0.501
Pd 0.922 0.390 0.501
Pd 0.421 0.889 0.500
Pd 0.422 0.390 0.500
Cl 0.153 0.758 0.430
Cl 0.189 0.294 0.571
Cl 0.687 0.021 0.571
Cl 0.655 0.486 0.430
Cl 0.277 0.747 0.918
Cl 0.568 0.535 0.080
Cl 0.779 0.245 0.920
Cl 0.563 0.035 0.080
Cl 0.070 0.037 0.081
Cl 0.063 0.539 0.080
Cl 0.279 0.247 0.920
Cl 0.777 0.743 0.918
Cl 0.941 0.661 0.584
Cl 0.401 0.119 0.417
Cl 0.902 0.119 0.418
Cl 0.441 0.661 0.583
Cl 0.487 0.449 0.755
Cl 0.853 0.329 0.242
Cl 0.994 0.449 0.756
Cl 0.857 0.824 0.242
Cl 0.359 0.828 0.244
Cl 0.492 0.960 0.755
Cl 0.352 0.331 0.245
Cl 0.985 0.960 0.755
Sn has 4 Cl at 2.28 Å; Pd has 4 Cl at 2.29–2.31 Å.

The lowest states of the two searches for Sn3Pd2Cl10, in the potential:
group  atoms  Å³/atom  meV/atom
P1        30    26.29       0.0
P1        15    28.54       0.6
P1        30    28.87       1.2
P1        30    28.60       1.2
P1        15    28.83       1.3
P1        30    28.90       1.5
P1        15    28.91       1.6
P1        30    26.34       2.3
P1        60    26.34       5.3
P1        30    26.25       5.8
P-1       30    26.16       6.3
P1        15    26.70       6.3

The lowest of them:
P1; a 6.683, b 11.396, c 11.444, α 68.8, β 78.2, γ 78.8
Sn 0.846 0.697 0.382
Sn 0.363 0.542 0.694
Sn 0.192 0.068 0.368
Sn 0.557 0.450 0.289
Sn 0.063 0.271 0.599
Sn 0.837 0.124 0.013
Pd 0.383 0.001 0.008
Pd 0.775 0.814 0.654
Pd 0.268 0.333 0.031
Pd 0.659 0.688 0.965
Cl 0.481 0.644 0.376
Cl 0.852 0.593 0.125
Cl 0.989 0.262 0.175
Cl 0.601 0.941 0.156
Cl 0.552 0.406 0.889
Cl 0.117 0.433 0.373
Cl 0.867 0.148 0.495
Cl 0.606 0.858 0.483
Cl 0.471 0.252 0.189
Cl 0.105 0.938 0.161
Cl 0.166 0.056 0.860
Cl 0.474 0.790 0.797
Cl 0.362 0.123 0.529
Cl 0.080 0.817 0.521
Cl 0.814 0.543 0.608
Cl 0.376 0.607 0.100
Cl 0.654 0.070 0.854
Cl 0.941 0.769 0.826
Cl 0.069 0.413 0.871
Cl 0.429 0.354 0.620
Sn has 3 to 5 Cl at 2.51–3.23 Å; Pd has 4 Cl at 2.28–2.32 Å.

The lowest states of the two searches for LiSnPdCl5, in the potential:
group  atoms  Å³/atom  meV/atom
P-1       16    24.59       0.0
P1        16    24.65       4.3
P1        16    24.66       5.2
P-1       16    24.44       6.5
P-1       16    24.85       6.7
P1        16    25.06       9.1
Pna21     32    23.73      12.8
P1        32    24.69      18.5
P1        16    24.77      18.9
P1        16    26.40      19.0
P1        32    24.16      19.2
P-1       16    24.40      19.5

The lowest of them:
P-1; a 6.233, b 7.666, c 8.926, α 99.4, β 110.1, γ 91.7
Li 2i 0.733 0.443 0.877
Sn 2i 0.886 0.760 0.313
Pd 2i 0.726 0.887 0.067
Cl 2i 0.747 0.341 0.610
Cl 2i 0.517 0.981 0.813
Cl 2i 0.157 0.159 0.436
Cl 2i 0.964 0.721 0.963
Cl 2i 0.341 0.524 0.781
Li has 4 Cl at 2.39–2.46 Å; Sn has 3 Cl at 2.32–2.42 Å; Pd has 3 Cl at 2.30–2.44 Å; Sn–Pd contacts of 2.45 Å.

The lowest states of the two searches for LiSn2PdCl7, in the potential:
group  atoms  Å³/atom  meV/atom
P1        44    26.88       0.0
P1        44    26.52       0.0
P1        44    26.71       0.8
P1        44    26.64       0.9
P1        44    26.68       1.1
P1        22    26.70       1.5
P1        22    25.43       6.8
P1        22    25.70       8.8
P21       22    26.55       9.2
P1        22    24.96      10.1
P1        22    26.73      10.4
P21       22    26.89      10.7

The lowest of them:
P1; a 6.159, b 10.936, c 17.867, α 81.1, β 84.4, γ 87.4
Li 0.820 0.503 0.004
Li 0.650 0.826 0.504
Li 0.320 0.003 0.004
Li 0.149 0.326 0.504
Sn 0.556 0.482 0.831
Sn 0.834 0.610 0.651
Sn 0.665 0.945 0.151
Sn 0.131 0.557 0.332
Sn 0.056 0.982 0.831
Sn 0.334 0.110 0.651
Sn 0.165 0.445 0.151
Sn 0.631 0.057 0.332
Pd 0.512 0.873 0.285
Pd 0.795 0.656 0.784
Pd 0.012 0.373 0.285
Pd 0.296 0.156 0.784
Cl 0.522 0.612 0.584
Cl 0.007 0.758 0.557
Cl 0.519 0.925 0.624
Cl 0.690 0.670 0.914
Cl 0.168 0.844 0.934
Cl 0.186 0.518 0.860
Cl 0.844 0.018 0.434
Cl 0.377 0.854 0.415
Cl 0.877 0.709 0.361
Cl 0.037 0.633 0.085
Cl 0.548 0.459 0.123
Cl 0.576 0.832 0.057
Cl 0.027 0.834 0.744
Cl 0.381 0.689 0.244
Cl 0.022 0.112 0.584
Cl 0.506 0.258 0.557
Cl 0.020 0.425 0.624
Cl 0.191 0.170 0.914
Cl 0.668 0.344 0.934
Cl 0.686 0.019 0.861
Cl 0.345 0.518 0.434
Cl 0.876 0.354 0.415
Cl 0.377 0.209 0.361
Cl 0.537 0.133 0.085
Cl 0.048 0.959 0.123
Cl 0.076 0.332 0.057
Cl 0.528 0.334 0.744
Cl 0.881 0.189 0.244
Li has 5 Cl at 2.40–2.67 Å; Sn has 3 Cl at 2.32–2.43 Å; Pd has 2 Cl at 2.37–2.44 Å; Sn–Pd contacts of 2.46–2.50 Å.

The lowest states of the two searches for LiSnPd2Cl7, in the potential:
group  atoms  Å³/atom  meV/atom
P1        44    24.58       0.0
P1        22    25.64       2.0
P1        22    24.54       2.5
P1        22    25.11       3.0
P1        22    25.10       3.1
P1        44    24.72       3.1
P1        44    25.63       9.0
P1        11    23.35       9.7
P1        22    25.41      10.1
P1        22    25.42      10.1
P1        44    25.95      11.3
P1        22    23.56      12.1

The lowest of them:
P1; a 6.852, b 11.827, c 14.905, α 67.0, β 77.8, γ 89.9
Li 0.270 0.483 0.017
Li 0.971 0.927 0.718
Li 0.712 0.988 0.998
Li 0.405 0.355 0.788
Sn 0.761 0.712 0.611
Sn 0.385 0.918 0.861
Sn 0.186 0.239 0.617
Sn 0.898 0.496 0.854
Pd 0.777 0.083 0.247
Pd 0.525 0.326 0.255
Pd 0.508 0.681 0.766
Pd 0.019 0.324 0.258
Pd 0.280 0.584 0.249
Pd 0.031 0.839 0.243
Pd 0.879 0.200 0.749
Pd 0.528 0.837 0.246
Cl 0.961 0.115 0.348
Cl 0.724 0.761 0.831
Cl 0.000 0.953 0.889
Cl 0.497 0.116 0.347
Cl 0.235 0.867 0.337
Cl 0.787 0.100 0.658
Cl 0.224 0.681 0.897
Cl 0.946 0.386 0.028
Cl 0.311 0.049 0.624
Cl 0.313 0.294 0.164
Cl 0.583 0.048 0.148
Cl 0.674 0.804 0.458
Cl 0.048 0.842 0.584
Cl 0.058 0.048 0.148
Cl 0.474 0.629 0.341
Cl 0.029 0.287 0.838
Cl 0.523 0.405 0.916
Cl 0.002 0.631 0.340
Cl 0.726 0.353 0.351
Cl 0.332 0.578 0.701
Cl 0.554 0.146 0.870
Cl 0.410 0.846 0.040
Cl 0.896 0.530 0.610
Cl 0.821 0.806 0.152
Cl 0.078 0.534 0.163
Cl 0.178 0.332 0.449
Cl 0.474 0.346 0.618
Cl 0.557 0.534 0.158
Li has 5 Cl at 2.37–2.72 Å; Sn has 3 or 4 Cl at 2.32–2.99 Å; Pd has 3 or 4 Cl at 2.29–2.45 Å; Sn–Pd contacts of 2.46 Å.

The lowest states of the two searches for LiSnCl5, in the potential:
group  atoms  Å³/atom  meV/atom
P21/c     28    23.68       0.0
P21/c     28    23.68       0.0
P-1       14    23.54       0.7
P-1       14    23.55       0.7
P-1       14    23.52       1.2
P-1       14    23.51       1.2
P1        28    23.56       1.3
P-1       28    23.57       1.5
P-1       28    23.57       1.5
P21       28    23.57       1.5
P21       28    23.57       1.5
P-1       14    23.58       1.7

The lowest of them:
P21/c; a 8.776, b 7.135, c 12.103, α 90.0, β 119.0, γ 90.0
Li 4e 0.105 0.866 0.151
Sn 4e 0.293 0.642 0.450
Cl 4e 0.591 0.881 0.135
Cl 4e 0.797 0.606 0.458
Cl 4e 0.017 0.886 0.759
Cl 4e 0.388 0.636 0.851
Cl 4e 0.204 0.869 0.549
Li has 6 Cl at 2.47–2.58 Å; Sn has 6 Cl at 2.36–2.57 Å.

The lowest states of the two searches for LiSnCl3, in the potential:
group    atoms  Å³/atom  meV/atom
Pc          20    22.59       0.0
Pc          20    22.56       0.0
P21         20    22.48       0.2
P21         20    22.50       0.3
Pna21       20    22.39       0.3
Pna21       20    22.34       0.3
Pnma        20    21.85       3.2
Pnma        20    21.85       3.2
P212121     20    22.38       3.4
P212121     20    22.35       3.4
P21         20    21.95       3.6
P21         20    21.95       3.6

The lowest of them:
Pc; a 6.535, b 7.238, c 11.544, α 90.0, β 124.2, γ 90.0
Li 2a 0.251 0.257 0.248
Li 2a 0.740 0.238 0.747
Sn 2a 0.575 0.355 0.050
Sn 2a 0.043 0.859 0.032
Cl 2a 0.871 0.934 0.693
Cl 2a 0.603 0.569 0.778
Cl 2a 0.438 0.073 0.778
Cl 2a 0.997 0.451 0.689
Cl 2a 0.091 0.215 0.991
Cl 2a 0.391 0.264 0.494
Li has 6 Cl at 2.44–2.65 Å; Sn has 5 Cl at 2.59–3.04 Å.

The lowest states of the two searches for Li2SnCl6, in the potential:
group  atoms  Å³/atom  meV/atom
R-3        9    21.93       0.0
R-3        9    21.94       0.0
P-31c     18    21.94       0.0
P-31c     18    21.94       0.0
P-1       36    21.95       0.1
P-1       18    21.98       0.1
P-1       18    21.95       0.1
C2/m       9    21.99       0.2
C2/m       9    21.99       0.2
P1        27    21.97       0.2
P1        27    21.96       0.2
C2        18    21.99       0.3

The lowest of them:
R-3; a 6.257, b 6.257, c 17.462, α 90.0, β 90.0, γ 120.0
Li 6c 0.667 0.333 0.166
Sn 3b 0.333 0.667 0.167
Cl 18f 0.654 0.985 0.088
Li has 6 Cl at 2.53–2.54 Å; Sn has 6 Cl at 2.43 Å.

The lowest states of the two searches for PdCl, in the potential:
group  atoms  Å³/atom  meV/atom
R-3m       4    19.01       0.0
R-3m       4    19.01       0.0
P63mc      8    19.07       0.9
P63mc      8    19.07       0.9
R-3m       4    19.15       1.5
R-3m       4    19.13       1.5
C2/m       8    19.21       2.6
P-3m1      4    20.72      19.6
P-3m1      4    20.72      19.6
C2/m      16    20.13      39.9
P-1       24    19.67      43.2
C2/m      16    20.41      45.3

The lowest of them:
R-3m; a 3.590, b 3.590, c 20.440, α 90.0, β 90.0, γ 120.0
Pd 6c 0.667 0.333 0.964
Cl 6c 0.000 0.000 0.901
Pd has 3 Cl at 2.43 Å; Pd–Pd contacts of 2.55 Å.
